# Optical properties: MnSnOF6, polymorph S7

The nominal charges in MnSnOF6 are Mn +4, Sn +4, O -2 and F -1.

Optical properties of MnSnOF6 in polymorph S7
Structure: S7 (P42/mcm), 36 atoms
Spins: collinear, with opposed sublattices, the lowest order found in this cell; U − J: Mn 1.7 eV, as calculated in VASP for this composition, chosen within the range tried to match HSE06's moment
Method: independent electrons in r²SCAN+rVV10+U, shifted by 1.62 eV to HSE06's gap
Left out: excitons, local fields (not in the ±; a field response has them), transitions that need a phonon, spin–orbit coupling in the spectrum, bands over 27 eV up, transitions within an open shell
Not converged: absorption just above the edge, and so its onset and a film's efficiency


VASP, diagonal of the static dielectric tensor before the shift (principal values and birefringence use the whole tensor)
     E(ev)        X           Y           Z
    0.000000    2.068929    2.068841    2.232127

VASP, HSE06's levels at the band edges (eV; both spins have the same)
 spin component 1
 k-point     1 :       0.0000    0.0000    0.0000
  band No.  band energies     occupation
    153      -0.7297      1.00000
    154      -0.4707      1.00000
    155       3.3818      0.00000
    156       3.3833      0.00000
 spin component 1
 k-point     6 :       0.5000    0.0000    0.5000
  band No.  band energies     occupation
    153      -0.8481      1.00000
    154      -0.8476      1.00000
    155       3.3618      0.00000
    156       3.3748      0.00000

Direct transitions in r²SCAN+rVV10+U, with oscillator strengths f along x, y, z
lowest: 2.219 eV at (0, 0.333, 0), (Mn d 74% and F p 22%) → (O p 93%), f = 0.0022, 0.0021, 0.0000
no single one among the 20 lowest at each point (from at most the 11 highest filled bands to at most the 7 lowest empty ones) has f ≥ 0.05

First and highest prominent peaks of the mean ε₂ below 14 eV
6.14 eV: 1.39, Mn d → Sn s 33% and Mn d → F p 31%
9.72 eV: 1.43, F p → Sn s 21% and F p → F p 21%
11.96 eV: 2.04, F p → F p 23% and F p → Sn s 20%

Highest prominent peak of the loss function below 25 eV
23.4 eV: 0.77
the last 2 eV aren't reliable (no local fields, and the bands are running out); highest peak before them, 20.6 eV: 0.60

Colour of daylight after 10 µm (CIELAB)
after the shift: L* 100, a* 0, b* 0
with no shift: L* 87, a* 29, b* 33

Values (± is the change between k-meshes, and at least the last digit)
Gap in r²SCAN+rVV10+U (eV): 2.21
Gap in HSE06 (eV): 3.83 ± 0.04
Least direct gap after the shift (eV): 3.84 ± 0.04
Mean electronic permittivity after the shift: 1.97 ± 0.01
Most that the missing bands could add to it, by the sum rule: 0.67
Mean permittivity with no shift: 2.12
Mean index at 589 nm: 1.417 ± 0.001
Birefringence at 589 nm without local fields: 0.050 ± 0.001
Abbe number: 40 ± 1
Energy at which absorption first reaches 1 per µm (eV): 4.83 ± 0.24
Absorption 0.5 eV above the least direct gap (1/µm): 0.3 ± 0.1
Ideal solar efficiency of a 500 nm film (%): 0.0 ± 0.1
Solar limit of a perfect absorber with the same gap (%): 0.2 ± 0.1



Wall time and hardware
r²SCAN+rVV10+U, self-consistent (for the spectrum), in VASP at 600 eV, 36 atoms of S7 (P42/mcm), 8 k-points, 188 bands: 1163 s on 16 CPU cores (AMD EPYC)
r²SCAN+rVV10+U, dielectric function at the held density (for the spectrum), in VASP at 600 eV, 36 atoms of S7 (P42/mcm), 8 k-points, 320 bands: 748 s on 16 CPU cores (AMD EPYC)
r²SCAN+rVV10+U, dielectric function at the held density (for the spectrum), in VASP at 600 eV, 36 atoms of S7 (P42/mcm), 14 k-points, 320 bands: 1278 s on 16 CPU cores (AMD EPYC)
r²SCAN+rVV10+U, dipoles at single k-points at the held density (for the spectrum), in VASP at 600 eV, 36 atoms of S7 (P42/mcm), 4 k-points, 208 bands: 440 s on 16 CPU cores (AMD EPYC)
r²SCAN+U, self-consistent (for HSE06's gap), in VASP at 500 eV, 36 atoms of S7 (P42/mcm), 8 k-points, 187 bands: 694 s on 16 CPU cores (AMD EPYC)
r²SCAN+U, continued with the band edges' points (for HSE06's gap), in VASP at 500 eV, 36 atoms of S7 (P42/mcm), 10 k-points, 188 bands: 435 s on 16 CPU cores (AMD EPYC)
HSE06, self-consistent from converged r²SCAN+U orbitals (for HSE06's gap), in VASP at 500 eV, 36 atoms of S7 (P42/mcm), 10 k-points, 168 bands: 6753 s on 16 CPU cores (AMD EPYC)
r²SCAN+U, self-consistent (for the error bar of HSE06's gap), in VASP at 500 eV, 36 atoms of S7 (P42/mcm), 1 k-point, 188 bands: 142 s on 16 CPU cores (Intel(R) Xeon(R) Processor)
r²SCAN+U, continued with the band edges' points (for the error bar of HSE06's gap), in VASP at 500 eV, 36 atoms of S7 (P42/mcm), 3 k-points, 188 bands: 178 s on 16 CPU cores (Intel(R) Xeon(R) Processor)
HSE06, self-consistent from converged r²SCAN+U orbitals (for the error bar of HSE06's gap), in VASP at 500 eV, 36 atoms of S7 (P42/mcm), 3 k-points, 176 bands: 422 s on 16 CPU cores (Intel(R) Xeon(R) Processor)

Further known sources of error: the limited number of empty bands.
